# The removal of an element for S2: K3TaNbRuO9

Its self-consistent runs, the preliminary ones and those for corrections included. Energies and band edges depend on the cutoff and k-points, and different programs and functionals share no zero
| Program | Functional | Cutoff (eV) | Cell | Å³/atom | k-points | Energy (eV) | Pressure (GPa) | Largest force (eV/Å) |
| --- | --- | --- | --- | --- | --- | --- | --- | --- |
| VASP | r2scan+rvv10 (spin) | 500 | Ru4Ta4Nb4O36 | 14.364 | 6 | −702.65103 |  | 0.8376 |
| VASP | r2scan+rvv10 (spin) | 600 | Ru4Ta4Nb4O36 | 14.333 | 13 | −703.28485 | 0.014 | 0.0096 |
| VASP | r2scan+rvv10 (spin) | 600 | Ru4Ta4Nb4O36 | 14.340 | 13 | −703.28486 | −0.050 | 0.0078 |
| VASP | r2scan+rvv10 | 600 | Ru4Ta4Nb4O36 | 14.333 | 26 | −703.28331 | 0.009 | 0.0125 |
| VASP | r2scan+rvv10 (spin) | 500 | Ru4Ta4Nb4O36 | 15.407 | 5 | −697.41245 |  | 2.1031 |
| VASP | r2scan+rvv10 (spin) | 600 | Ru4Ta4Nb4O36 | 14.346 | 6 | −703.27882 | −0.076 | 0.0336 |
| VASP | r2scan+rvv10 (spin) | 600 | Ru4Ta4Nb4O36 | 14.344 | 6 | −703.28446 | −0.013 | 0.0187 |
| VASP | r2scan+rvv10 (spin) | 500 | Ru4Ta4Nb4O36 | 14.333 | 10 | −703.20690 |  | 0.0255 |
| VASP | r2scan+rvv10 | 500 | Ru4Ta4Nb4O36 | 14.333 | 10 | −703.20689 |  | 0.0264 |
| VASP | r2scan+rvv10 (spin) | 500 | Ru4Ta4Nb4O36 | 14.333 | 10 | −703.20687 |  | 0.0241 |
| VASP | r2scan+rvv10 (spin) | 500 | Ru4Ta4Nb4O36 | 14.333 | 10 | −703.20688 |  | 0.0250 |
| VASP | r2scan+rvv10 (spin) | 500 | Ru4Ta4Nb4O36 | 14.333 | 10 | −703.20688 |  | 0.0239 |
| VASP | r2scan+rvv10 (spin) | 500 | Ru4Ta4Nb4O36 | 14.333 | 10 | −703.20685 |  | 0.0238 |
| VASP | r2scan+rvv10 (spin) | 500 | Ru4Ta4Nb4O36 | 14.333 | 10 | −703.20690 |  | 0.0249 |
| VASP | r2scan+rvv10 (spin) | 500 | Ru4Ta4Nb4O36 | 14.333 | 10 | −703.20689 |  | 0.0242 |
| VASP | r2scan+rvv10 | 600 | Ru4Ta4Nb4O36 | 14.333 | 28 | −703.28339 | 0.004 | 0.0127 |
| VASP | r2scan+rvv10 (spin) | 500 | O8 | 12.975 | 12 | −45.84282 |  | 0.6843 |
| VASP | r2scan+rvv10 (spin) | 600 | O8 | 16.454 | 12 | −46.56325 | 0.070 | 0.0352 |
| VASP | r2scan+rvv10 (spin) | 600 | O8 | 16.393 | 9 | −46.56359 | 0.007 | 0.0042 |
| VASP | r2scan+rvv10 | 500 | O8 | 16.393 | 9 | −40.87265 |  | 0.2181 |
| VASP | r2scan+rvv10 (spin) | 500 | O8 | 16.393 | 9 | −46.54343 |  | 0.1065 |
| VASP | r2scan+rvv10 (spin) | 500 | O8 | 16.393 | 9 | −46.54144 |  | 0.0978 |
| VASP | r2scan+rvv10 (spin) | 500 | O16 | 16.393 | 9 | −93.06973 |  | 0.0946 |
| VASP | r2scan+rvv10 (spin) | 500 | O16 | 16.393 | 10 | −93.08538 |  | 0.0902 |
| VASP | r2scan+rvv10 (spin) | 600 | O8 | 16.393 | 26 | −46.56325 | −0.108 | 0.0045 |
| VASP | r2scan+rvv10 (spin) | 500 | O8 | 12.975 | 24 | −45.84319 |  | 0.6848 |
| VASP | r2scan+rvv10 (spin) | 500 | O8 | 12.975 | 24 | −46.15198 |  | 0.6853 |
| VASP | r2scan+rvv10 (spin) | 500 | O16 | 12.975 | 22 | −92.15458 |  | 0.7489 |
| VASP | r2scan+rvv10 (spin) | 500 | Nb4O10 | 12.142 | 13 | −202.45600 |  | 0.1552 |
| VASP | r2scan+rvv10 | 600 | Nb4O10 | 11.909 | 12 | −202.52279 | 0.045 | 0.0133 |
| VASP | r2scan+rvv10 | 600 | Nb4O10 | 11.909 | 37 | −202.52121 | 0.046 | 0.0116 |
| VASP | r2scan+rvv10 (spin) | 500 | Ru4O10 | 10.544 | 13 | −171.80389 |  | 0.5710 |
| VASP | r2scan+rvv10 | 600 | Ru4O10 | 10.347 | 18 | −171.86504 | 0.037 | 0.0205 |
| VASP | r2scan+rvv10 (spin) | 500 | Ru4O10 | 10.347 | 31 | −171.81073 |  | 0.0675 |
| VASP | r2scan+rvv10 | 500 | Ru4O10 | 10.347 | 31 | −171.80971 |  | 0.0673 |
| VASP | r2scan+rvv10 (spin) | 500 | Ru4O10 | 10.347 | 31 | −172.20080 |  | 0.1782 |
| VASP | r2scan+rvv10 (spin) | 500 | Ru4O10 | 10.347 | 31 | −171.80971 |  | 0.0677 |
| VASP | r2scan+rvv10 (spin) | 500 | Ru4O10 | 10.347 | 31 | −171.90405 |  | 0.4392 |
| VASP | r2scan+rvv10 (spin) | 500 | Ru8O20 | 10.347 | 18 | −343.92284 |  | 0.3127 |
| VASP | r2scan+rvv10 (spin) | 600 | Ru4O10 | 10.450 | 18 | −172.28284 | 0.112 | 0.0060 |
| VASP | r2scan+rvv10 (spin) | 600 | Ru4O10 | 10.450 | 104 | −172.28425 | 0.042 | 0.0163 |
| VASP | r2scan+rvv10 (spin) | 500 | Ta4O10 | 11.979 | 13 | −304.36861 |  | 0.1616 |
| VASP | r2scan+rvv10 | 600 | Ta4O10 | 11.812 | 12 | −304.39699 | 0.010 | 0.0257 |
| VASP | r2scan+rvv10 | 600 | Ta4O10 | 11.812 | 37 | −304.39515 | 0.002 | 0.0280 |
| VASP | r2scan+rvv10 (spin) | 500 | Nb2Ta2O10 | 12.065 | 19 | −253.38368 |  | 0.1757 |
| VASP | r2scan+rvv10 | 600 | Nb2Ta2O10 | 11.868 | 14 | −253.43142 | 0.049 | 0.0136 |
| VASP | r2scan+rvv10 | 600 | Nb2Ta2O10 | 11.868 | 61 | −253.43396 | 0.041 | 0.0167 |
| VASP | r2scan+rvv10 (spin) | 500 | Ru4Ta4Nb4O36 | 15.292 | 6 | −703.26946 |  | 1.2354 |
| VASP | r2scan+rvv10 (spin) | 600 | Ru4Ta4Nb4O36 | 13.874 | 6 | −704.54338 | −0.025 | 0.0257 |
| VASP | r2scan+rvv10 (spin) | 600 | Ru4Ta4Nb4O36 | 13.866 | 6 | −704.54266 | 0.039 | 0.0293 |
| VASP | r2scan+rvv10 | 600 | Ru4Ta4Nb4O36 | 13.874 | 26 | −704.54515 | 0.193 | 0.0331 |
| VASP | r2scan+rvv10 (spin) | 500 | Ru4Ta4Nb4O36 | 14.333 | 6 | −703.13637 |  | 0.1734 |
| VASP | r2scan+rvv10 | 600 | Ru4Ta4Nb4O36 | 14.338 | 6 | −703.27769 | 0.002 | 0.0154 |
| VASP | r2scan+rvv10 | 600 | Ru4Ta4Nb4O36 | 14.333 | 15 | −703.26281 | 0.060 | 0.1663 |
